# A search for spin spirals for F1-8: K5Mn5Se3Br9

Its self-consistent runs. A gap that is reported also takes in k-points off these meshes
| Program | Functional | Cutoff (eV) | Cell | Å³/atom | k-points | Energy (eV) | Band edges on its mesh (eV) | Pressure (GPa) | Largest force (eV/Å) |
| --- | --- | --- | --- | --- | --- | --- | --- | --- | --- |
| Our DFT code | r2scan+rvv10 (spin) | 500 | K10Mn10Se6Br18 | 29.682 | 10 | −137619.05268 | 4.3610 6.6841 | −0.342 | 0.1752 |
| Our DFT code | r2scan+rvv10 (spin) | 500 | K10Mn10Se6Br18 | 29.682 | 10 | −137618.94876 | 4.6078 6.6245 | −0.276 | 0.2426 |
| Our DFT code | r2scan+rvv10 (spin) | 500 | K10Mn10Se6Br18 | 29.682 | 10 | −137619.07905 | 4.2833 6.7119 | −0.362 | 0.2470 |
| Our DFT code | r2scan+rvv10 (spin) | 500 | K10Mn10Se6Br18 | 29.682 | 10 | −137619.04593 | 4.3544 6.6689 | −0.337 | 0.1774 |
| Our DFT code | r2scan+rvv10 (spin) | 500 | K10Mn10Se6Br18 | 29.682 | 10 | −137618.85980 | 4.6732 6.5537 | −0.216 | 0.1835 |
| Our DFT code | r2scan+rvv10 (spin) | 500 | K10Mn10Se6Br18 | 29.682 | 10 | −137618.87051 | 4.7659 6.5755 | −0.222 | 0.2064 |
| Our DFT code | r2scan+rvv10 (spin) | 500 | K10Mn10Se6Br18 | 29.682 | 10 | −137619.00129 | 4.6113 6.6063 | −0.310 | 0.2729 |
| Our DFT code | r2scan+rvv10 (spin) | 500 | K10Mn10Se6Br18 | 29.682 | 10 | −137619.00216 | 4.6102 6.6064 | −0.311 | 0.2717 |
| Our DFT code | r2scan+rvv10 (spin) | 500 | K10Mn10Se6Br18 | 29.682 | 10 | −137618.98057 | 4.6309 6.5861 | −0.293 | 0.2021 |
| Our DFT code | r2scan+rvv10 (spin) | 500 | K10Mn10Se6Br18 | 29.682 | 10 | −137618.82392 | 4.7413 6.5904 | −0.193 | 0.1788 |
| Our DFT code | r2scan+rvv10 (spin) | 500 | K10Mn10Se6Br18 | 29.682 | 10 | −137619.05855 | 4.3179 6.6671 | −0.347 | 0.2491 |
| Our DFT code | r2scan+rvv10 (spin) | 500 | K10Mn10Se6Br18 | 29.682 | 10 | −137618.84710 | 4.7423 6.6240 | −0.213 | 0.2811 |
| Our DFT code | r2scan+rvv10 (spin) | 500 | K10Mn10Se6Br18 | 29.682 | 10 | −137618.94064 | 4.6112 6.6103 | −0.272 | 0.2614 |
| Our DFT code | r2scan+rvv10 (spin) | 500 | K10Mn10Se6Br18 | 29.682 | 10 | −137618.93508 | 4.6975 6.6164 | −0.268 | 0.2444 |
| Our DFT code | r2scan+rvv10 (spin) | 500 | K10Mn10Se6Br18 | 29.682 | 10 | −137618.92681 | 4.7057 6.6156 | −0.266 | 0.2468 |
| Our DFT code | r2scan+rvv10 (spin) | 500 | K10Mn10Se6Br18 | 29.682 | 10 | −137619.01489 | 4.3191 6.6359 | −0.322 | 0.2789 |
| Our DFT code | r2scan+rvv10 (spin) | 500 | K10Mn10Se6Br18 | 29.682 | 10 | −137618.62504 | 4.9207 6.5471 | −0.059 | 0.0197 |
